# Phonons of RaIn2I8 in DFT: Ra2HoIn2I13

Calculated with VASP (r²SCAN+rVV10) and phonopy.

## The displacements

| Run | Atom | Displacement (Å) | Energy above the undisplaced cell (meV) | Restoring force over displacement (eV/Å²) | Electronic steps |
| --- | --- | --- | --- | --- | --- |
| 1 | Ra 1 | −0.0035 0.0139 0.0140 | 0.43 | 2.086 | 15 |
| 2 | Ra 1 | −0.0175 0.0000 −0.0097 | 0.62 | 3.035 | 15 |
| 3 | I 5 | −0.0035 0.0139 0.0140 | −0.12 | 0.969 | 5 |
| 4 | I 5 | −0.0175 0.0000 −0.0097 | 1.58 | 7.350 | 13 |
| 5 | I 9 | −0.0035 0.0139 0.0140 | −0.24 | 2.272 | 25 |
| 6 | I 9 | 0.0035 0.0139 −0.0140 | 0.60 | 5.827 | 16 |
| 7 | I 9 | −0.0175 0.0000 −0.0097 | 0.37 | 1.203 | 5 |
| 8 | I 17 | −0.0035 0.0139 0.0140 | 0.78 | 3.921 | 14 |
| 9 | I 17 | −0.0175 0.0000 −0.0097 | 0.71 | 2.641 | 13 |
| 10 | In 37 | −0.0035 0.0139 0.0140 | 1.68 | 7.886 | 14 |
| 11 | In 37 | −0.0175 0.0000 −0.0097 | 1.34 | 8.858 | 13 |
| 12 | I 5 | 0.0035 −0.0139 −0.0140 | 0.53 | 0.988 | 17 |
| 13 | I 5 | 0.0175 −0.0000 0.0097 | 1.41 | 7.936 | 15 |
| 14 | I 9 | 0.0035 −0.0139 −0.0140 | 0.86 | 2.428 | 13 |
| 15 | I 9 | −0.0035 −0.0139 0.0140 | 1.68 | 6.127 | 13 |
| 16 | I 9 | 0.0175 −0.0000 0.0097 | 0.15 | 1.320 | 19 |
| 17 | I 17 | 0.0035 −0.0139 −0.0140 | 0.77 | 3.988 | 15 |
| 18 | I 17 | 0.0175 −0.0000 0.0097 | 0.34 | 2.529 | 5 |
| 19 | In 37 | 0.0035 −0.0139 −0.0140 | 1.49 | 8.000 | 5 |
| 20 | In 37 | 0.0175 −0.0000 0.0097 | 2.08 | 8.191 | 5 |
| 21 | Ra 1 | 0.0035 −0.0139 −0.0140 | 0.43 | 2.168 | 18 |
| 22 | Ra 1 | 0.0175 −0.0000 0.0097 | 0.60 | 2.918 | 13 |

## The run that the report quotes

```
DAV:   7    -0.125531787596E+04   -0.18630E-04   -0.17347E-03  5376   0.228E-01    0.723E-01
DAV:   8    -0.125531789965E+04   -0.23686E-04   -0.48896E-04  5376   0.128E-01    0.617E-01
DAV:   9    -0.125531791285E+04   -0.13195E-04   -0.17614E-04  5232   0.622E-02    0.586E-01
DAV:  10    -0.125531791094E+04    0.19078E-05   -0.81058E-05  5304   0.577E-02    0.453E-01
DAV:  11    -0.125531790688E+04    0.40601E-05   -0.43534E-05  3952   0.674E-02    0.282E-01
DAV:  12    -0.125531790846E+04   -0.15812E-05   -0.39572E-05  3768   0.302E-02    0.242E-01
DAV:  13    -0.125531790976E+04   -0.12984E-05   -0.34677E-06  2208   0.224E-02
   1 F= -.12553179E+04 E0= -.12553179E+04  d E =-.227969E-26
```

```
  FREE ENERGIE OF THE ION-ELECTRON SYSTEM (eV)
  ---------------------------------------------------
  free  energy   TOTEN  =     -1255.31790976 eV

  energy  without entropy=    -1255.31790976  energy(sigma->0) =    -1255.31790976
 POSITION                                       TOTAL-FORCE (eV/Angst)
 -----------------------------------------------------------------------------------
     -3.72817      8.36654      2.87421         0.154453     -0.000000      0.042981
     -1.62972      8.36654     -5.53144        -0.014460      0.000000     -0.012815
     -9.23501      4.18327     -4.95624        -0.019282      0.002309     -0.011605
     -9.23501     12.54980     -4.95624        -0.019282     -0.002309     -0.011605
     -9.41897      8.36654    -10.14881         0.015901     -0.000000      0.012002
    -11.49992      8.36654     -1.73348         0.010332     -0.000000      0.010370
     -3.89463     12.54980     -2.30868         0.021431      0.003221      0.015002
     -3.89463      4.18327     -2.30868         0.021431     -0.003221      0.015002
     -6.27221      8.36654      1.95338        -0.130063      0.000000     -0.022163
     -4.19127      8.36654     -6.46195        -0.012701      0.000000      0.019372
    -11.79656      4.18327     -5.88675        -0.010981     -0.000254      0.020034
    -11.79656     12.54980     -5.88675        -0.010981      0.000254      0.020034
     -7.69195     14.65467     -5.77479         0.010210      0.041136     -0.003777
     -7.69195      6.28813     -5.77479         0.009991      0.039426     -0.003035
     -0.08666     10.47140     -6.35000         0.009208      0.039775     -0.002716
     -2.16760     10.47140      2.06533        -0.015809      0.005664      0.007134
     -7.69195      2.07841     -5.77479         0.010210     -0.041136     -0.003777
     -7.69195     10.44494     -5.77479         0.009991     -0.039426     -0.003035
     -2.16760      6.26167      2.06533        -0.015809     -0.005664      0.007134
     -0.08666      6.26167     -6.35000         0.009208     -0.039775     -0.002716
     -8.93614      8.36654    -12.86206         0.010581     -0.000000     -0.002519
    -11.01708      8.36654     -4.44673         0.011830     -0.000000     -0.000191
     -3.41179     12.54980     -5.02193         0.009626      0.000297     -0.003702
     -3.41179      4.18327     -5.02193         0.009626     -0.000297     -0.003702
     -4.19350      8.36654      5.59714        -0.003594     -0.000000     -0.027185
     -2.11255      8.36654     -2.81819        -0.010530      0.000000      0.002294
     -9.71784      4.18327     -2.24299        -0.010074      0.000050      0.002279
     -9.71784     12.54980     -2.24299        -0.010074     -0.000050      0.002279
     -5.43769     14.65467     -1.49013        -0.010814      0.038275      0.003069
     -5.43769      6.28813     -1.49013        -0.011755      0.041662      0.002973
    -10.96203     10.47140     -9.33025        -0.009030      0.039855      0.002643
    -13.04298     10.47140     -0.91492        -0.007925      0.039442      0.003300
     -5.43769      2.07841     -1.49013        -0.010814     -0.038275      0.003069
     -5.43769     10.44494     -1.49013        -0.011755     -0.041662      0.002973
    -13.04298      6.26167     -0.91492        -0.007925     -0.039442      0.003300
    -10.96203      6.26167     -9.33025        -0.009030     -0.039855      0.002643
     -6.85742      8.36654     -9.21830         0.012187     -0.000000     -0.019404
     -8.93837      8.36654     -0.80297         0.014832     -0.000000     -0.019662
     -1.33308     12.54980     -1.37817         0.010856      0.000165     -0.021186
     -1.33308      4.18327     -1.37817         0.010856     -0.000165     -0.021186
      0.00000      0.00000      0.00000        -0.002941      0.000000     -0.005342
      0.00000      8.36654      0.00000        -0.004358     -0.000000      0.004344
     -7.60529      4.18327      0.57520        -0.001387     -0.004776     -0.001453
     -5.52435      4.18327     -7.84013        -0.001387      0.004776     -0.001453
 -----------------------------------------------------------------------------------
    total drift:                                0.000182     -0.000000     -0.000421
```

## Frequencies at the wave vectors that the supercell holds, in THz

These are from before the later check of the soft modes' tests.

(0.000, 0.500, 0.500): 0.86i 0.16i 0.46 0.52 0.61 0.67 0.78 0.85 0.96 1.05 1.09 1.14 1.37 1.38 1.45 1.45 1.49 1.68 1.70 1.99 2.14 2.17 2.38 2.48 2.71 4.08 4.11 4.97 5.14 5.26 5.34 5.87 6.14

(0.500, 0.500, 0.000): 0.46i 0.08 0.30 0.47 0.53 0.60 0.61 0.90 0.92 1.00 1.07 1.19 1.31 1.42 1.43 1.48 1.49 1.59 1.84 2.06 2.11 2.16 2.32 2.36 2.68 4.07 4.10 5.03 5.10 5.44 5.48 5.91 5.92

Further known sources of error: a numerical error that none of the above covers; the electrons' incomplete convergence.
